# A search for the whole electrode reaction for S1: Dy3V3Pb2F32

Its self-consistent runs, the preliminary ones and those for corrections included. Energies and band edges depend on the cutoff and k-points, and different programs and functionals share no zero
| Program | Functional | Cutoff (eV) | Cell | Å³/atom | k-points | Energy (eV) | Pressure (GPa) | Largest force (eV/Å) |
| --- | --- | --- | --- | --- | --- | --- | --- | --- |
| VASP | r2scan+rvv10 (spin) | 500 | F8Pb2 | 13.350 | 9 | −154.47649 |  | 0.0900 |
| VASP | r2scan+rvv10 | 600 | F8Pb2 | 12.942 | 6 | −154.46395 | −0.072 | 0.0076 |
| VASP | r2scan+rvv10 | 600 | F8Pb2 | 12.942 | 27 | −154.46592 | −0.017 | 0.0076 |
| VASP | r2scan+rvv10 (spin) | 500 | V8F40 | 13.393 | 5 | −380.37591 |  | 0.5045 |
| VASP | r2scan+rvv10 | 600 | V8F40 | 12.901 | 4 | −380.45039 | 0.049 | 0.0043 |
| VASP | r2scan+rvv10 | 600 | V8F40 | 12.901 | 15 | −380.45303 | 0.017 | 0.0050 |
| VASP | r2scan+rvv10 (spin) | 500 | Pb1F4 | 15.492 | 12 | −77.02953 |  | 0.0614 |
| VASP | r2scan+rvv10 | 600 | Pb1F4 | 14.198 | 9 | −77.06772 | −0.018 | 0.0001 |
| VASP | r2scan+rvv10 | 600 | Pb1F4 | 14.158 | 12 | −77.06803 | −0.025 | 0.0005 |
| VASP | r2scan+rvv10 | 600 | Pb1F4 | 14.158 | 40 | −77.06818 | 0.029 | 0.0003 |
| VASP | r2scan+rvv10 (spin) | 500 | Li1F1 | 8.176 | 20 | −13.27824 |  | 0.0000 |
| VASP | r2scan+rvv10 | 600 | Li1F1 | 7.865 | 16 | −13.28396 | 0.098 | 0.0000 |
| VASP | r2scan+rvv10 | 600 | Li1F1 | 7.865 | 56 | −13.28395 | −0.220 | 0.0000 |
| VASP | r2scan+rvv10 (spin, 4f in the core) | 500 | Li3Dy3Pb3 | 24.269 | 9 | −280.00973 |  | 0.0469 |
| VASP | r2scan+rvv10 (4f in the core) | 600 | Li3Dy3Pb3 | 23.858 | 9 | −280.06898 | −0.022 | 0.0058 |
| VASP | r2scan+rvv10 (spin, 4f in the core) | 500 | Li3Dy3Pb3 | 23.858 | 20 | −280.04999 |  | 0.0262 |
| VASP | r2scan+rvv10 (4f in the core) | 500 | Li3Dy3Pb3 | 23.858 | 20 | −280.04999 |  | 0.0258 |
| VASP | r2scan+rvv10 (4f in the core) | 600 | Li3Dy3Pb3 | 23.858 | 35 | −280.07307 | −0.061 | 0.0118 |
| VASP | r2scan+rvv10 (spin, 4f in the core) | 500 | Dy2 | 32.699 | 15 | −63.43799 |  | 0.0000 |
| VASP | r2scan+rvv10 (spin, 4f in the core) | 600 | Dy2 | 31.943 | 30 | −63.49656 | −0.066 | 0.0000 |
| VASP | r2scan+rvv10 (4f in the core) | 500 | Dy2 | 31.943 | 64 | −63.44050 |  | 0.0000 |
| VASP | r2scan+rvv10 (spin, 4f in the core) | 500 | Dy2 | 31.943 | 64 | −63.48824 |  | 0.0000 |
| VASP | r2scan+rvv10 (spin, 4f in the core) | 500 | Dy2 | 31.943 | 64 | −63.45023 |  | 0.0000 |
| VASP | r2scan+rvv10 (spin, 4f in the core) | 500 | Dy4 | 31.943 | 80 | −126.88576 |  | 0.0025 |
| VASP | r2scan+rvv10 (spin, 4f in the core) | 500 | Dy2 | 31.943 | 64 | −63.48863 |  | 0.0000 |
| VASP | r2scan+rvv10 (spin, 4f in the core) | 500 | Dy4 | 31.943 | 58 | −126.97977 |  | 0.0300 |
| VASP | r2scan+rvv10 (spin, 4f in the core) | 500 | Dy2 | 31.943 | 80 | −63.48883 |  | 0.0000 |
| VASP | r2scan+rvv10 (spin, 4f in the core) | 500 | Dy4 | 31.943 | 80 | −126.88593 |  | 0.0003 |
| VASP | r2scan+rvv10 (spin, 4f in the core) | 600 | Dy4 | 31.714 | 14 | −127.01380 | −0.012 | 0.0010 |
| VASP | r2scan+rvv10 (spin, 4f in the core) | 600 | Dy4 | 31.714 | 100 | −126.97808 | 0.010 | 0.0241 |
| VASP | r2scan+rvv10 (spin) | 500 | V1 | 13.264 | 20 | −15.80041 |  | 0.0000 |
| VASP | r2scan+rvv10 | 600 | V1 | 13.171 | 56 | −15.80144 | 0.162 | 0.0000 |
| VASP | r2scan+rvv10 (spin) | 500 | V1 | 13.171 | 120 | −15.79178 |  | 0.0000 |
| VASP | r2scan+rvv10 | 500 | V1 | 13.171 | 120 | −15.79178 |  | 0.0000 |
| VASP | r2scan+rvv10 (spin) | 500 | V2 | 13.171 | 70 | −31.56998 |  | 0.0000 |
| VASP | r2scan+rvv10 | 500 | V1 | 13.171 | 125 | −15.78617 |  | 0.0000 |
| VASP | r2scan+rvv10 (spin) | 500 | V2 | 13.171 | 333 | −31.57490 |  | 0.0000 |
| VASP | r2scan+rvv10 | 500 | V1 | 13.171 | 145 | −15.78752 |  | 0.0000 |
| VASP | r2scan+rvv10 | 600 | V1 | 13.171 | 286 | −15.80211 | −0.009 | 0.0000 |
